# Excerpts of the magnetic runs: Ca9Ge4Kr5O27 (part 3 of 3)

These runs are our DFT code's, and start from VASP's structure. Unless another functional is named they are based on r²SCAN, with a Hubbard U where the polymorph has one.

The nominal charges in Ca9Ge4Kr5O27 are Ca +2, Ge +4, Kr +4 and O -2.






The lowest order after its own relaxation in r²SCAN+D4, polymorph S5. A supercell has its own k-mesh, so this energy doesn't compare with the primitive cell's
state         atoms  volume (Å³ an atom)  space group  E (eV)        gap (eV)  moments (μB)
lowest order  90     18.702               P1           -128168.8472  0.578     O |m| 0.00 to 0.58
runs in which some moments turned over or changed size, to under a third, and which so ended in another state than they started in: this one



Our DFT code, the lowest of the runs with spin–orbit coupling, polymorph S5. Fully relativistic potentials give this energy a zero of its own
Magnetization: |M| = 0.0000 μB,  M = (-0.0000, +0.0000, +0.0000) μB
E sigma→0 (E₀):  -128121.012071 eV

Our DFT code, high-frequency dielectric response in HSE06, polymorph S5
The run left the spins that it started with, so it sets no share of exact exchange, and the final method is HSE06+D4.

On the structure relaxed in HSE06+D4, polymorph S5 (90 atoms, P1, 19.287 Å³ an atom). The gaps are between the points of a coarse k-mesh, and so are upper limits
method and order          E (eV)         gap (eV)  net moment (μB)  moments (μB)
HSE06+D4, lowest order    -127884.08189  1.598     6.0              O |m| 0.00 to 0.58
HSE06+D4, parallel spins  -127884.53372  1.991     8.0              O |m| 0.00 to 0.58
runs in which some moments turned over or changed size, to under a third, and which so ended in another state than they started in: the first row; the second row
runs in which an O₂ molecule lost its spin, a fault of convergence that leaves the energy too high and can make the gap far too small: the first row

The lowest order's own cell after that relaxation, and its moments over 0.3 μB, polymorph S5. Some moments had turned over or changed size by the relaxation before it, so this isn't the order that the runs started in
a =   0.2170  -8.2756   0.0611  (Å; length 8.279)
b = -11.5413   0.0112   0.2926  (Å; length 11.545)
c =   2.4595   3.9321 -18.2686  (Å; length 18.848)
element  fractional position   moment (μB)
O        0.8436 0.1022 0.0025  -0.31
O        0.5807 0.2037 0.3573  +0.52
O        0.7006 0.4455 0.2388  +0.56
O        0.7720 0.4573 0.4225  -0.32
O        0.0787 0.2635 0.4038  +0.53
O        0.1781 0.1911 0.4096  +0.58
O        0.6693 0.2230 0.3179  +0.58
O        0.6978 0.4080 0.1760  +0.55
O        0.8436 0.6022 0.0025  +0.31
O        0.5807 0.7037 0.3573  -0.52
O        0.7006 0.9455 0.2388  -0.56
O        0.7720 0.9573 0.4225  +0.32
O        0.0787 0.7635 0.4038  -0.53
O        0.1781 0.6911 0.4097  -0.58
O        0.6693 0.7230 0.3179  -0.58
O        0.6978 0.9080 0.1759  -0.55

Our DFT code, HSE06+D4, polymorph S5: the lowest order once more, with slower mixing and whole bands filled, since none of the final hybrid runs ended in it. It is on the structure that r²SCAN+D4 relaxed, at 500 eV and on a 2×1×1 k-mesh
Crystal: 90 atoms, lattice volume = 1683.185 Å³
Magnetization: 0.0000 μB (348.0000 up, 348.0000 down)
Absolute magnetization: 16.7625 μB (∫|ρ↑−ρ↓|, with the PAW one-centre terms)
E sigma→0 (E₀):  -127884.071549 eV
gap on that mesh (eV): 1.517
element  moment in r²SCAN (μB)  in HSE06 (μB)
O        -0.31                  -0.32
O        +0.49                  +0.51
O        +0.58                  +0.57
O        +0.41                  +0.37
O        -0.40                  -0.37
O        +0.53                  +0.54
O        +0.58                  +0.59
O        +0.56                  +0.58
O        +0.57                  +0.56
O        +0.31                  +0.32
O        -0.49                  -0.51
O        -0.58                  -0.57
O        -0.41                  -0.37
O        +0.40                  +0.37
O        -0.53                  -0.54
O        -0.58                  -0.59
O        -0.56                  -0.58
O        -0.57                  -0.56
the r²SCAN+D4 relaxation, whose moments this run starts from, had already left that order, so this isn't a run of the lowest order itself

Starting structure, polymorph S6, as r²SCAN+rVV10 relaxed it
atoms  volume (Å³ an atom)
45     18.609

The state that goes on, after relaxation of the cell and atoms in r²SCAN+D4, polymorph S6
state    atoms  volume (Å³ an atom)  space group  E (eV)        gap (eV)  moments (μB)
start 1  45     19.115               P1           -64084.30755  0.449     O |m| 0.00 to 0.59

The primitive cell to which the supercells and wavevectors below refer, and its spins, polymorph S6
a =   5.7779  -0.0065   0.0133  (Å; length 5.778)
b =  -0.2246   8.2964   0.0131  (Å; length 8.299)
c =  -0.8530  -2.2743  17.9393  (Å; length 18.103)
element  fractional position   moment (μB)
O        0.2107 0.8777 0.9837  -0.30
O        0.6997 0.5487 0.5830  +0.53
O        0.2811 0.8271 0.5672  +0.35
O        0.4156 0.5761 0.9149  +0.59
O        0.2255 0.2221 0.6515  +0.56


The order that is called the lowest from here on, polymorph S6
uuuuu in 100/010/001
It lies 31.256 meV a primitive cell above uuuuuduudu in 101/010/002, and is taken because a parallel start turned some spins over, so that the fit below places its supercell's energies.





No Monte Carlo for polymorph S6, as the fit doesn't determine the couplings: it misses an order that is left out by over two fifths of the rms energy
range of the orders' energies, a spin, over k_B (K): 712
a spin had nearly vanished in some of the runs, so this range can include the cost of losing it, and not only that of turning spins

The lowest order after its own relaxation in r²SCAN+D4, polymorph S6
state         atoms  volume (Å³ an atom)  space group  E (eV)        gap (eV)  moments (μB)
lowest order  45     19.115               P1           -64084.30928  0.454     O |m| 0.00 to 0.59



Our DFT code, the lowest of the runs with spin–orbit coupling, polymorph S6. Fully relativistic potentials give this energy a zero of its own
Magnetization: |M| = 7.9990 μB,  M = (+5.7438, +0.1928, -5.5638) μB
E sigma→0 (E₀):  -64060.452350 eV

Our DFT code, high-frequency dielectric response in HSE06, polymorph S6
The run left the spins that it started with, so it sets no share of exact exchange, and the final method is HSE06+D4.

On the structure relaxed in HSE06+D4, polymorph S6 (45 atoms, P1, 19.57 Å³ an atom). The gaps are between the points of a coarse k-mesh, and so are upper limits
method and order          E (eV)        gap (eV)  net moment (μB)  moments (μB)
HSE06+D4, lowest order    -63942.22922  2.004     6.0              O |m| 0.00 to 0.57
HSE06+D4, parallel spins  -63942.23289  2.0       -4.0             O |m| 0.00 to 0.57
runs in which some moments turned over or changed size, to under a third, and which so ended in another state than they started in: that relaxation; the second row

The lowest order's own cell after that relaxation, and its moments over 0.3 μB, polymorph S6. Some moments turned over or were lost in that relaxation, so this is no longer the lowest order
a =   5.7714  -0.0095  -0.0358  (Å; length 5.772)
b =  -0.2288   8.2794   0.0127  (Å; length 8.283)
c =  -1.0043  -2.2748  18.4343  (Å; length 18.601)
element  fractional position   moment (μB)
O        0.2003 0.8824 0.9902  +0.31
O        0.6975 0.5296 0.5822  +0.53
O        0.2970 0.8226 0.5597  -0.32
O        0.3857 0.5781 0.9126  +0.57
O        0.5551 0.6640 0.9267  +0.54
O        0.2407 0.2067 0.6530  +0.55
O        0.3391 0.3242 0.6371  +0.56
O        0.8335 0.4243 0.5779  +0.57

Our DFT code, HSE06+D4, polymorph S6: the lowest order once more, with slower mixing and whole bands filled, since none of the final hybrid runs ended in it. It is on the structure that r²SCAN+D4 relaxed, at 500 eV and on a 2×2×1 k-mesh
Crystal: 45 atoms, lattice volume = 860.187 Å³
Magnetization: 8.0000 μB (178.0000 up, 170.0000 down)
Absolute magnetization: 8.3820 μB (∫|ρ↑−ρ↓|, with the PAW one-centre terms)
E sigma→0 (E₀):  -63942.010179 eV
gap on that mesh (eV): 1.856
element  moment in r²SCAN (μB)  in HSE06 (μB)
O        +0.30                  +0.32
O        +0.53                  +0.54
O        +0.35                  +0.33
O        +0.59                  +0.59
O        +0.55                  +0.54
O        +0.56                  +0.56
O        +0.57                  +0.57
O        +0.33                  +0.31
O        +0.58                  +0.59

Starting structure, polymorph S8, as r²SCAN+rVV10 relaxed it
atoms  volume (Å³ an atom)
45     18.372

The state that goes on, after relaxation of the cell and atoms in r²SCAN+D4, polymorph S8
state    atoms  volume (Å³ an atom)  space group  E (eV)        gap (eV)  moments (μB)
start 1  45     18.711               P1           -64084.26895  0.496     O |m| 0.00 to 0.59

The primitive cell to which the supercells and wavevectors below refer, and its spins, polymorph S8
a =   5.8005  -0.0029  -0.0200  (Å; length 5.800)
b =  -0.1828   8.2957  -0.0585  (Å; length 8.298)
c =  -0.1972  -0.4965  17.5027  (Å; length 17.511)
element  fractional position   moment (μB)
O        0.7233 0.9928 0.9704  +0.31
O        0.3328 0.5133 0.5876  +0.53
O        0.7480 0.2362 0.5683  +0.34
O        0.7542 0.3603 0.9546  +0.59
O        0.8292 0.8433 0.6616  -0.56


The order that is called the lowest from here on, polymorph S8
udduuduudd in 100/011/002

Orders of polymorph S8 that are left out of that ranking and of the fit
supercell    spins       above parallel (meV a primitive cell)  why
101/011/002  uuduuuduud  -983.364                               The parallel start in this cell ended well above those in other cells.

Heisenberg fit, E = −Σ J s·s′ over pairs of unit spins within 11.0 Å, polymorph S8: 34 orders, rms energy 38.608 meV, rms miss of an order that is left out 38.001 meV
pair  distance (Å)  pairs a cell  J (meV)         error (meV)
O–O   3.38–3.53     2             not determined
O–O   3.75–3.75     1             not determined
O–O   4.06–4.23     3             not determined
O–O   4.38–4.47     2             not determined
O–O   5.80–5.95     6             not determined
O–O   6.24–6.24     1             not determined
O–O   6.58–6.58     1             not determined
O–O   6.80–6.95     4             not determined
O–O   7.03–7.13     6             not determined
O–O   7.27–7.33     3             not determined
O–O   7.57–7.77     2             not determined
O–O   7.93–8.13     3             not determined
O–O   8.22–8.30     6             not determined
O–O   8.47–8.58     5             not determined
O–O   8.84–8.98     2             not determined
O–O   9.11–9.26     3             not determined
O–O   9.39–9.51     6             not determined
O–O   9.78–9.78     1             not determined
O–O   10.02–10.03   7             not determined
O–O   10.22–10.37   8             not determined
O–O   10.49–10.58   2             not determined
O–O   10.73–10.89   7             not determined
O–O   10.94–10.94   1             not determined

Our DFT code, HSE06, polymorph S8, the lowest order, run in supercell 100/011/002
Crystal: 90 atoms, lattice volume = 1683.989 Å³
Magnetization: 0.0000 μB (348.0000 up, 348.0000 down)
Absolute magnetization: 16.7543 μB (∫|ρ↑−ρ↓|, with the PAW one-centre terms)
E sigma→0 (E₀):  -127872.781788 eV

Our DFT code, HSE06, polymorph S8, a rival (uuuududduu in 100/011/002), run in supercell 100/011/002
Crystal: 90 atoms, lattice volume = 1683.989 Å³
Magnetization: 6.0000 μB (351.0000 up, 345.0000 down)
Absolute magnetization: 16.7534 μB (∫|ρ↑−ρ↓|, with the PAW one-centre terms)
E sigma→0 (E₀):  -127872.781248 eV

That rival above the lowest order, polymorph S8. It is the closest among the orders that fit one supercell with the lowest, kept their moments before the hybrid and differ from it in the fitted pairs' alignments. The hybrid's difference is rounded to a hundredth of a meV
functional  meV a primitive cell
r²SCAN      0.483
HSE06       0.270

No Monte Carlo for polymorph S8, as the fit doesn't determine the couplings: it misses an order that is left out by over two fifths of the rms energy
range of the orders' energies, a spin, over k_B (K): 545

The lowest order after its own relaxation in r²SCAN+D4, polymorph S8. A supercell has its own k-mesh, so this energy doesn't compare with the primitive cell's
state         atoms  volume (Å³ an atom)  space group  E (eV)         gap (eV)  moments (μB)
lowest order  90     18.711               P1           -128168.54098  0.52      O |m| 0.00 to 0.59



Our DFT code, the lowest of the runs with spin–orbit coupling, polymorph S8. Fully relativistic potentials give this energy a zero of its own
Magnetization: |M| = 0.0000 μB,  M = (+0.0000, -0.0000, +0.0000) μB
E sigma→0 (E₀):  -128120.804310 eV

Our DFT code, high-frequency dielectric tensor by linear response in HSE06, polymorph S8, and the hybrid's share of exact exchange
  2.501    0.004    0.010
  0.004    2.403   -0.007
  0.010   -0.007    2.167
3 / trace = 3 / 7.071 = 0.424
Our DFT code warned that the k-mesh looks too coarse for this response.

On the structure relaxed in r2SCAN+EpsX+D4, polymorph S8 (90 atoms, P1, 18.512 Å³ an atom). The gaps are between the points of a coarse k-mesh, and so are upper limits
method and order                E (eV)         gap (eV)  net moment (μB)  moments (μB)
r2SCAN+EpsX+D4, lowest order    -128108.95018  5.279     4.0              O |m| 0.00 to 0.59
r2SCAN+EpsX+D4, parallel spins  -128108.93812  5.263     16.0             O |m| 0.00 to 0.59
HSE06+D4, lowest order          -127883.58912  2.198     4.0              O |m| 0.00 to 0.56
runs in which some moments turned over or changed size, to under a third, and which so ended in another state than they started in: that relaxation

The lowest order's own cell after that relaxation, and its moments over 0.3 μB, polymorph S8. Some moments turned over or were lost in that relaxation, so this is no longer the lowest order
a =  -5.7588   0.0036   0.0116  (Å; length 5.759)
b =  -0.3649  16.4672  -0.0092  (Å; length 16.471)
c =   0.3527  -7.8557 -17.5656  (Å; length 19.245)
element  fractional position   moment (μB)
O        0.2789 0.0119 0.0272  +0.35
O        0.6526 0.9673 0.4113  -0.54
O        0.2546 0.8326 0.4343  -0.34
O        0.2389 0.7067 0.0515  +0.59
O        0.2780 0.7780 0.0553  +0.55
O        0.1646 0.1009 0.3400  +0.56
O        0.3178 0.0673 0.3602  +0.57
O        0.0893 0.8913 0.4453  -0.31
O        0.7884 0.0199 0.4128  -0.59
O        0.2788 0.5120 0.0270  -0.35
O        0.6527 0.4672 0.4112  +0.54
O        0.2547 0.3325 0.4343  +0.34
O        0.2371 0.2063 0.0510  +0.59
O        0.2784 0.2776 0.0555  +0.55
O        0.1646 0.6008 0.3400  -0.56
O        0.3176 0.5672 0.3602  -0.57
O        0.0894 0.3913 0.4453  +0.31
O        0.7884 0.5199 0.4128  +0.59

Our DFT code, HSE06+D4, polymorph S8: the lowest order once more, with slower mixing and whole bands filled, since none of the final hybrid runs ended in it. It is on the structure that r²SCAN+D4 relaxed, at 500 eV and on a 2×1×1 k-mesh
Crystal: 90 atoms, lattice volume = 1683.989 Å³
Magnetization: 0.0000 μB (348.0000 up, 348.0000 down)
Absolute magnetization: 16.7543 μB (∫|ρ↑−ρ↓|, with the PAW one-centre terms)
E sigma→0 (E₀):  -127883.766313 eV
gap on that mesh (eV): 1.981
element  moment in r²SCAN (μB)  in HSE06 (μB)
O        +0.31                  +0.32
O        -0.53                  -0.54
O        -0.34                  -0.33
O        +0.59                  +0.59
O        +0.55                  +0.54
O        +0.56                  +0.56
O        +0.57                  +0.57
O        -0.33                  -0.31
O        -0.58                  -0.59
O        -0.31                  -0.32
O        +0.53                  +0.54
O        +0.34                  +0.33
O        -0.59                  -0.59
O        -0.55                  -0.54
O        -0.56                  -0.56
O        -0.57                  -0.57
O        +0.33                  +0.31
O        +0.58                  +0.59
this energy is below that of the earlier row "HSE06+D4, lowest order", so either that run had converged to an excited state, or this structure suits HSE06+D4 better than that row's does

Starting structure, polymorph S9, as r²SCAN+rVV10 relaxed it
atoms  volume (Å³ an atom)
45     18.511

The state that goes on, after relaxation of the cell and atoms in r²SCAN+D4, polymorph S9
state    atoms  volume (Å³ an atom)  space group  E (eV)        gap (eV)  moments (μB)
start 1  45     18.978               P1           -64084.35327  0.547     O |m| 0.00 to 0.58

The primitive cell to which the supercells and wavevectors below refer, and its spins, polymorph S9
a =   5.7825   0.0048  -0.0105  (Å; length 5.783)
b =   0.1979   8.2918  -0.0645  (Å; length 8.294)
c =   0.0421   0.4291  17.8084  (Å; length 17.814)
element  fractional position   moment (μB)
O        0.4420 0.0115 0.0102  +0.30
O        0.0411 0.5486 0.4088  +0.53
O        0.4580 0.8299 0.4237  +0.35
O        0.4774 0.2578 0.1343  -0.57
O        0.5247 0.2087 0.3379  +0.56


The order that is called the lowest from here on, polymorph S9
dduuduuddu in 101/011/002

Orders of polymorph S9 that are left out of that ranking and of the fit
supercell    spins       above parallel (meV a primitive cell)  why
100/011/002  uuuuuddddd  -1052.071                              The parallel start in this cell ended well above those in other cells.
100/011/002  ududududud  -1058.229                              The parallel start in this cell ended well above those in other cells.
100/011/002  uuduuddudd  -1027.145                              The parallel start in this cell ended well above those in other cells.
100/011/002  uddddduuuu  -1082.151                              The parallel start in this cell ended well above those in other cells.
100/011/002  uuddddduuu  -1053.369                              The parallel start in this cell ended well above those in other cells.

Heisenberg fit, E = −Σ J s·s′ over pairs of unit spins within 11.25 Å, polymorph S9: 32 orders, rms energy 78.393 meV, rms miss of an order that is left out 78.274 meV
pair  distance (Å)  pairs a cell  J (meV)         error (meV)
O–O   2.90–2.90     1             not determined
O–O   3.36–3.36     1             not determined
O–O   3.58–3.70     3             not determined
O–O   4.09–4.09     1             not determined
O–O   4.33–4.49     2             not determined
O–O   5.78–5.78     5             not determined
O–O   6.01–6.14     3             not determined
O–O   6.33–6.45     2             not determined
O–O   6.53–6.61     2             not determined
O–O   6.76–6.90     4             not determined
O–O   6.98–7.06     3             not determined
O–O   7.19–7.19     1             not determined
O–O   7.47–7.47     1             not determined
O–O   7.69–7.89     3             not determined
O–O   7.99–8.11     3             not determined
O–O   8.29–8.37     6             not determined
O–O   8.53–8.73     5             not determined
O–O   8.78–8.92     3             not determined
O–O   8.99–9.18     3             not determined
O–O   9.20–9.20     1             not determined
O–O   9.41–9.60     4             not determined
O–O   9.65–9.76     4             not determined
O–O   9.99–10.15    8             not determined
O–O   10.23–10.32   8             not determined
O–O   10.50–10.68   3             not determined
O–O   10.70–10.84   5             not determined
O–O   10.97–11.16   4             not determined
O–O   11.20–11.20   1             not determined
a spin had nearly vanished in some of the runs that this fit was given, which can distort the couplings




No Monte Carlo for polymorph S9, as the fit doesn't determine the couplings: it misses an order that is left out by over two fifths of the rms energy
range of the orders' energies, a spin, over k_B (K): 678
a spin had nearly vanished in some of the runs, so this range can include the cost of losing it, and not only that of turning spins

The lowest order after its own relaxation in r²SCAN+D4, polymorph S9. A supercell has its own k-mesh, so this energy doesn't compare with the primitive cell's
state         atoms  volume (Å³ an atom)  space group  E (eV)         gap (eV)  moments (μB)
lowest order  90     19.04                P1           -128168.68307  0.517     O |m| 0.00 to 0.58
runs in which some moments turned over or changed size, to under a third, and which so ended in another state than they started in: this one



Our DFT code, the lowest of the runs with spin–orbit coupling, polymorph S9. Fully relativistic potentials give this energy a zero of its own
Magnetization: |M| = 1.9998 μB,  M = (-0.0000, +1.9998, +0.0001) μB
E sigma→0 (E₀):  -128120.886138 eV

Our DFT code, high-frequency dielectric response in HSE06, polymorph S9
The run left the spins that it started with, so it sets no share of exact exchange, and the final method is HSE06+D4.

On the structure relaxed in HSE06+D4, polymorph S9 (90 atoms, P1, 19.52 Å³ an atom). The gaps are between the points of a coarse k-mesh, and so are upper limits
method and order          E (eV)         gap (eV)  net moment (μB)  moments (μB)
HSE06+D4, lowest order    -127884.47392  1.97      0.0              O |m| 0.00 to 0.58
HSE06+D4, parallel spins  -127884.04459  1.897     10.0             O |m| 0.00 to 0.57
runs in which some moments turned over or changed size, to under a third, and which so ended in another state than they started in: that relaxation; the first row; the second row
runs in which an O₂ molecule lost its spin, a fault of convergence that leaves the energy too high and can make the gap far too small: the second row

The lowest order's own cell after that relaxation, and its moments over 0.3 μB, polymorph S9. Some moments turned over or were lost in that relaxation, so this is no longer the lowest order
a =  -5.5713   8.2599   0.0506  (Å; length 9.963)
b =  -5.9821  -8.2798   0.0205  (Å; length 10.215)
c =  -5.8114   0.5947  18.4247  (Å; length 19.329)
element  fractional position   moment (μB)
O        0.2773 0.2749 0.0029  -0.31
O        0.5419 0.9960 0.4115  -0.53
O        0.4761 0.6403 0.4327  +0.32
O        0.3442 0.0676 0.1240  +0.55
O        0.2657 0.1157 0.1567  +0.56
O        0.1728 0.9564 0.3378  +0.55
O        0.2801 0.9810 0.3598  +0.56
O        0.0531 0.6217 0.4153  -0.57
O        0.7771 0.7760 0.0016  -0.31
O        0.0329 0.5022 0.4102  -0.53
O        0.9806 0.1427 0.4321  -0.33
O        0.8172 0.5724 0.1304  +0.55
O        0.7376 0.6216 0.1612  +0.56
O        0.6956 0.4795 0.3433  +0.55
O        0.7698 0.4114 0.3510  +0.55
O        0.8366 0.1075 0.4417  -0.30
O        0.5501 0.1119 0.4185  -0.57

Our DFT code, HSE06+D4, polymorph S9: the lowest order once more, with slower mixing and whole bands filled, since none of the final hybrid runs ended in it. It is on the structure that r²SCAN+D4 relaxed, at 500 eV and on a 2×2×1 k-mesh
Crystal: 90 atoms, lattice volume = 1713.611 Å³
Magnetization: 2.0000 μB (349.0000 up, 347.0000 down)
Absolute magnetization: 16.7217 μB (∫|ρ↑−ρ↓|, with the PAW one-centre terms)
E sigma→0 (E₀):  -127884.258760 eV
gap on that mesh (eV): 1.848
element  moment in r²SCAN (μB)  in HSE06 (μB)
O        -0.30                  -0.32
O        -0.53                  -0.54
O        +0.35                  +0.33
O        +0.57                  +0.56
O        +0.57                  +0.57
O        +0.56                  +0.56
O        +0.57                  +0.57
O        +0.33                  +0.31
O        +0.58                  +0.59
O        -0.31                  -0.32
O        +0.53                  +0.54
O        -0.35                  -0.33
O        -0.57                  -0.57
O        -0.57                  -0.56
O        +0.57                  +0.57
O        +0.57                  +0.56
O        -0.33                  -0.31
O        -0.58                  -0.59
the r²SCAN+D4 relaxation, whose moments this run starts from, had already left that order, so this isn't a run of the lowest order itself
